# The removal of one atom for S634: Li2Cr2AsBr5

Its self-consistent runs, the preliminary ones and those for corrections included. Energies and band edges depend on the cutoff and k-points, and different programs and functionals share no zero
| Program | Functional | Cutoff (eV) | Cell | Å³/atom | k-points | Energy (eV) | Pressure (GPa) | Largest force (eV/Å) |
| --- | --- | --- | --- | --- | --- | --- | --- | --- |
| VASP | r2scan+rvv10 (spin) | 600 | Li3Cr4As2Br10 | 24.477 | 7 | −257.09638 | 0.146 | 0.6017 |
| VASP | r2scan+rvv10 (spin) | 600 | Li3Cr4As2Br10 | 24.477 | 7 | −257.09637 | 0.141 | 0.6005 |
| VASP | r2scan+rvv10 (spin) | 600 | Li3Cr4As2Br10 | 24.319 | 7 | −257.28828 | −0.010 | 0.0296 |
| VASP | r2scan+rvv10 (spin) | 600 | Li3Cr4As2Br10 | 24.446 | 7 | −257.10201 | 0.063 | 0.5489 |
| VASP | r2scan+rvv10 (spin) | 600 | Li3Cr4As2Br10 | 24.446 | 7 | −257.10201 | 0.060 | 0.5481 |
| VASP | r2scan+rvv10 (spin) | 600 | Li3Cr4As2Br10 | 23.919 | 7 | −257.30041 | 0.014 | 0.0351 |
| VASP | r2scan+rvv10 (spin) | 600 | Li3Cr4As2Br10 | 23.957 | 7 | −257.30122 | 0.007 | 0.0248 |
| VASP | r2scan+rvv10 (spin) | 600 | Li3Cr4As2Br10 | 23.963 | 7 | −257.30102 | −0.010 | 0.0135 |
| VASP | r2scan+rvv10 (spin) | 600 | Li3Cr4As2Br10 | 23.953 | 7 | −257.30113 | 0.002 | 0.0282 |
| VASP | r2scan+rvv10 (spin) | 600 | Li3Cr4As2Br10 | 23.949 | 7 | −257.30172 | 0.000 | 0.0119 |
| VASP | r2scan+rvv10 (spin) | 600 | Li3Cr4As2Br10 | 23.949 | 13 | −257.30121 | 0.033 | 0.0100 |
| VASP | r2scan+rvv10 (spin) | 600 | Li4Cr4As2Br10 | 23.433 | 7 | −264.05520 | 0.003 | 0.0155 |
| VASP | r2scan+rvv10 (spin) | 600 | Li4Cr4As2Br10 | 23.433 | 13 | −264.05637 | 0.030 | 0.0153 |
